# A search for the first reaction for S227: MoXeO3

Its self-consistent runs, the preliminary ones and those for corrections included. Energies and band edges depend on the cutoff and k-points, and different programs and functionals share no zero
| Program | Functional | Cutoff (eV) | Cell | Å³/atom | k-points | Energy (eV) | Pressure (GPa) | Largest force (eV/Å) |
| --- | --- | --- | --- | --- | --- | --- | --- | --- |
| VASP | r2scan+rvv10 (spin) | 500 | Xe4 | 72.610 | 8 | −93.58586 |  | 0.0000 |
| VASP | r2scan+rvv10 | 600 | Xe4 | 57.810 | 4 | −93.69033 | −0.002 | 0.0000 |
| VASP | r2scan+rvv10 | 600 | Xe4 | 57.743 | 8 | −93.69119 | −0.000 | 0.0000 |
| VASP | r2scan+rvv10 | 600 | Xe4 | 57.743 | 16 | −93.69341 | −0.006 | 0.0000 |
| VASP | r2scan+rvv10 (spin) | 500 | Mo8O24 | 13.628 | 8 | −418.47208 |  | 0.2303 |
| VASP | r2scan+rvv10 | 600 | Mo8O24 | 12.760 | 5 | −418.72738 | 0.097 | 0.0213 |
| VASP | r2scan+rvv10 | 600 | Mo8O24 | 12.760 | 20 | −418.75493 | 0.045 | 0.0512 |
| VASP | r2scan+rvv10 (spin) | 500 | Xe2 | 71.312 | 8 | −46.79944 |  | 0.0000 |
| VASP | r2scan+rvv10 | 600 | Xe2 | 57.762 | 8 | −46.84561 | −0.001 | 0.0000 |
| VASP | r2scan+rvv10 | 600 | Xe2 | 57.739 | 8 | −46.84560 | 0.002 | 0.0000 |
| VASP | r2scan+rvv10 | 600 | Xe2 | 57.739 | 24 | −46.84673 | −0.006 | 0.0000 |
| VASP | r2scan+rvv10 (spin) | 500 | Mo4O12 | 13.665 | 10 | −209.17917 |  | 0.2299 |
| VASP | r2scan+rvv10 | 600 | Mo4O12 | 12.646 | 8 | −209.39444 | −0.119 | 0.0109 |
| VASP | r2scan+rvv10 | 600 | Mo4O12 | 12.620 | 8 | −209.39530 | 0.013 | 0.0112 |
| VASP | r2scan+rvv10 | 600 | Mo4O12 | 12.620 | 33 | −209.39897 | −0.002 | 0.0308 |
| VASP | r2scan+rvv10 (spin) | 500 | Mo4O12 | 12.693 | 10 | −208.95015 |  | 0.0631 |
| VASP | r2scan+rvv10 | 600 | Mo4O12 | 12.359 | 8 | −208.99247 | −0.015 | 0.0135 |
| VASP | r2scan+rvv10 | 600 | Mo4O12 | 12.359 | 32 | −209.00027 | −0.042 | 0.0364 |
| VASP | r2scan+rvv10 (spin) | 500 | H24O12 | 7.553 | 6 | −189.25167 |  | 0.1471 |
| VASP | r2scan+rvv10 | 600 | H24O12 | 7.623 | 6 | −189.36414 | 0.038 | 0.0126 |
| VASP | r2scan+rvv10 | 600 | H24O12 | 7.623 | 16 | −189.36403 | −0.232 | 0.0126 |
| VASP | r2scan+rvv10 (spin) | 500 | Mo16O44 | 14.506 | 6 | −807.49900 |  | 0.3251 |
| VASP | r2scan+rvv10 (spin) | 600 | Mo16O44 | 14.674 | 6 | −807.84219 | −0.006 | 0.0300 |
| VASP | r2scan+rvv10 (spin) | 600 | Mo16O44 | 14.673 | 6 | −807.84218 | −0.016 | 0.0301 |
| VASP | r2scan+rvv10 (spin) | 500 | Mo16O44 | 14.674 | 8 | −807.51841 |  | 0.0961 |
| VASP | r2scan+rvv10 | 500 | Mo16O44 | 14.674 | 8 | −807.41122 |  | 0.0735 |
| VASP | r2scan+rvv10 (spin) | 500 | Mo16O44 | 14.674 | 8 | −807.50428 |  | 0.1048 |
| VASP | r2scan+rvv10 (spin) | 500 | Mo16O44 | 14.674 | 8 | −807.45642 |  | 0.0725 |
| VASP | r2scan+rvv10 (spin) | 500 | Mo16O44 | 14.674 | 8 | −807.45601 |  | 0.0728 |
| VASP | r2scan+rvv10 (spin) | 500 | Mo16O44 | 14.674 | 8 | −807.51859 |  | 0.0946 |
| VASP | r2scan+rvv10 (spin) | 500 | Mo16O44 | 14.674 | 8 | −807.51864 |  | 0.0951 |
| VASP | r2scan+rvv10 (spin) | 600 | Mo16O44 | 14.674 | 21 | −807.80134 | −0.017 | 0.0377 |
| VASP | r2scan+rvv10 (spin) | 600 | Mo16O44 | 14.674 | 21 | −807.80134 | −0.011 | 0.0377 |
| VASP | r2scan+rvv10 (spin) | 500 | Mo16O46 | 14.401 | 4 | −822.27199 |  | 0.4750 |
| VASP | r2scan+rvv10 (spin) | 600 | Mo16O46 | 14.043 | 6 | −822.72900 | −0.034 | 0.0158 |
| VASP | r2scan+rvv10 (spin) | 600 | Mo16O46 | 14.029 | 6 | −822.72842 | 0.020 | 0.0239 |
| VASP | r2scan+rvv10 (spin) | 500 | Mo16O46 | 14.043 | 9 | −822.56302 |  | 0.0480 |
| VASP | r2scan+rvv10 | 500 | Mo16O46 | 14.043 | 9 | −822.56299 |  | 0.0474 |
| VASP | r2scan+rvv10 (spin) | 500 | Mo16O46 | 14.043 | 9 | −822.56302 |  | 0.0461 |
| VASP | r2scan+rvv10 (spin) | 500 | Mo16O46 | 14.043 | 9 | −822.56302 |  | 0.0459 |
| VASP | r2scan+rvv10 (spin) | 500 | Mo16O46 | 14.043 | 9 | −822.56305 |  | 0.0451 |
| VASP | r2scan+rvv10 (spin) | 500 | Mo16O46 | 14.043 | 9 | −822.56306 |  | 0.0447 |
| VASP | r2scan+rvv10 | 600 | Mo16O46 | 14.043 | 21 | −822.72988 | −0.001 | 0.3047 |
| VASP | r2scan+rvv10 (spin) | 500 | Mo18O50 | 15.200 | 6 | −911.78116 |  | 0.5135 |
| VASP | r2scan+rvv10 (spin) | 600 | Mo18O50 | 14.729 | 6 | −912.45081 | −0.016 | 0.0238 |
| VASP | r2scan+rvv10 (spin) | 600 | Mo18O50 | 14.729 | 6 | −912.45085 | −0.014 | 0.0241 |
| VASP | r2scan+rvv10 (spin) | 500 | Mo18O50 | 14.729 | 8 | −912.09537 |  | 0.0886 |
| VASP | r2scan+rvv10 | 500 | Mo18O50 | 14.729 | 8 | −911.99238 |  | 0.0683 |
| VASP | r2scan+rvv10 (spin) | 500 | Mo18O50 | 14.729 | 8 | −912.09521 |  | 0.0876 |
| VASP | r2scan+rvv10 (spin) | 500 | Mo18O50 | 14.729 | 8 | −912.09084 |  | 0.0917 |
| VASP | r2scan+rvv10 (spin) | 500 | Mo18O50 | 14.729 | 10 | −912.06619 |  | 0.0913 |
| VASP | r2scan+rvv10 (spin) | 500 | Mo18O50 | 14.729 | 8 | −912.09509 |  | 0.0880 |
| VASP | r2scan+rvv10 (spin) | 500 | Mo18O50 | 14.729 | 8 | −912.09512 |  | 0.0875 |
| VASP | r2scan+rvv10 | 600 | Mo18O50 | 14.729 | 18 | −912.30134 | 0.010 | 0.0560 |
| VASP | r2scan+rvv10 (spin) | 500 | Mo17O47 | 13.622 | 5 | −859.38102 |  | 0.8182 |
| VASP | r2scan+rvv10 | 600 | O1H2 | 650.000 | 1 | −15.06425 | −0.002 | 0.0013 |
| VASP | r2scan+rvv10 | 600 | O1H2 | 650.000 | 1 | −15.06426 | −0.002 | 0.0012 |
